# Thermal conductivity of the lattice: Mg3TeI10, polymorph S9

The nominal charges in Mg3TeI10 are Mg +2, Te +4 and I -1.

Thermal conductivity of the lattice of polymorph S9, from three-phonon and isotope scattering in the learned potential (phono3py, relaxation times, with the terms between branches)
| T (K) | Mean over directions (W/(m K)) | Share from coherence between branches |
| --- | --- | --- |
| 100 | 2.48 | 6% |
| 200 | 1.29 | 15% |
| 300 | 0.921 | 22% |
| 600 | 0.549 | 35% |
| 900 | 0.423 | 43% |

At 300 K, in W/(m K)
| Mean | Error bar | Along a | Along b | Along c | Mean with 30 nm grains |
| --- | --- | --- | --- | --- | --- |
| 0.92 | ±0.18 | 1.37 | 1.21 | 0.325 | 0.723 |

Sources of the error bar of S9, added in quadrature
| Source | Arithmetic | Change (W/(m K)) |
| --- | --- | --- |
| Mesh, carried on to an endless one | (0.921 − 0.853)/(∛(192/72) − 1) | 0.176 |
| Range of the constants | 0.876 − 0.853 | 0.023 |

Diffusivity κ/C and effusivity √(κC) of S9, from the mean conductivity and the harmonic heat capacity
| T (K) | κ (W/(m K)) | C (MJ/(m³ K)) | Diffusivity (mm²/s) | Effusivity (W √s/(m² K)) |
| --- | --- | --- | --- | --- |
| 100 | 2.48 | 0.926 | 2.68 | 1520 |
| 300 | 0.921 | 1.12 | 0.825 | 1010 |
| 600 | 0.549 | 1.14 | 0.482 | 790 |

The modes of S9 at 300 K, with medians weighted by the heat carried as particles
| Median frequency (THz) | Speed (km/s) | Lifetime (ps) | Mean free path (nm) |
| --- | --- | --- | --- |
| 1.2 | 1.31 | 8.1 | 10.0 |

Anharmonicity of S9
| T (K) | Width ÷ frequency, capped at 100%, mean by heat capacity | Heat capacity in overdamped modes | Anharmonic share of the rms force |
| --- | --- | --- | --- |
| 100 | 1.2% | 0.0% | 19% |
| 300 | 4.8% | 0.0% | 30% |
| 600 | 9.9% | 0.1% | 42% |

Limits and warnings
The bar is the mean's alone, and covers the mesh and the range of the third-order constants, but those constants weren't tested against DFT for S9. It doesn't cover the harmonic supercell's size, four-phonon scattering, the shift of frequencies with temperature or defects, which may matter more.
A finite mesh misses the longest sound waves, so these values are probably too low, perhaps by more than the bar.
With the force constants interpolated between the supercell's own wave vectors, S9 has imaginary modes down to 0.19i THz, which are left out of any sum that meets them. At q = (0, 0, 1/2) in the conventional cell's reciprocal axes, interpolation gives 0.19i THz, and a supercell that holds that wave vector gives 0.33 THz. So that mode is an artefact of the interpolation.
In S9 42% of the rms force at 600 K isn't harmonic, so its values at that temperature and above are rough.
No separate long-range electric term is added to the phonons, so the splitting of longitudinal from transverse optical modes is missing at Γ and rough near it.
The values are for a perfect crystal, and assume that the phase survives at each temperature.

Wall time and hardware
The test of anharmonicity, the third-order constants and phono3py's three runs, in the learned potential, for S9 (28 atoms in the cell): 488 s on one H100 and 20 CPU cores, both shared with up to five other calculations.


The mesh misses the longest sound waves, which its part of the bar doesn't cover. In other structures that left the conductivity
  too low as a rule, most of all when cold.

By direction the mesh's error is larger. At 300 K, the run with sampled wave vectors gives 1.50 ± 0.07, 1.34 ± 0.07 and 0.43 ±
  0.05 W/(m K) along a, b and c of S9, against 1.37, 1.21 and 0.325.